# A search for the first reaction for F2-1: Si3Sn2Se9O

Its self-consistent runs, the preliminary ones and those for corrections included. Energies and band edges depend on the cutoff and k-points, and different programs and functionals share no zero
| Program | Functional | Cutoff (eV) | Cell | Å³/atom | k-points | Energy (eV) | Pressure (GPa) | Largest force (eV/Å) |
| --- | --- | --- | --- | --- | --- | --- | --- | --- |
| VASP | r2scan+rvv10 (spin) | 500 | Si3O6 | 12.652 | 13 | −88.07432 |  | 0.0494 |
| VASP | r2scan+rvv10 | 600 | Si3O6 | 12.206 | 7 | −88.09408 | −0.076 | 0.0245 |
| VASP | r2scan+rvv10 | 600 | Si3O6 | 12.206 | 27 | −88.09413 | −0.072 | 0.0242 |
| VASP | r2scan+rvv10 (spin) | 500 | Si4Se8 | 28.550 | 8 | −154.07810 |  | 0.0555 |
| VASP | r2scan+rvv10 | 600 | Si4Se8 | 26.765 | 6 | −154.13678 | 0.025 | 0.0063 |
| VASP | r2scan+rvv10 | 600 | Si4Se8 | 26.778 | 6 | −154.13682 | −0.002 | 0.0024 |
| VASP | r2scan+rvv10 | 600 | Si4Se8 | 26.778 | 24 | −154.15517 | 0.005 | 0.0137 |
| VASP | r2scan+rvv10 (spin) | 500 | Sn1Se2 | 27.707 | 12 | −53.91321 |  | 0.0283 |
| VASP | r2scan+rvv10 | 600 | Sn1Se2 | 26.732 | 9 | −53.85900 | −0.029 | 0.0007 |
| VASP | r2scan+rvv10 | 600 | Sn1Se2 | 26.574 | 12 | −53.92648 | −0.044 | 0.0051 |
| VASP | r2scan+rvv10 | 600 | Sn1Se2 | 26.574 | 38 | −53.95808 | −0.120 | 0.0317 |
| VASP | r2scan+rvv10 (spin) | 500 | Si2Se4 | 31.674 | 8 | −76.92326 |  | 0.0597 |
| VASP | r2scan+rvv10 | 600 | Si2Se4 | 28.003 | 8 | −76.99636 | 0.027 | 0.0018 |
| VASP | r2scan+rvv10 | 600 | Si2Se4 | 28.027 | 8 | −76.99661 | 0.007 | 0.0023 |
| VASP | r2scan+rvv10 | 600 | Si2Se4 | 28.027 | 27 | −76.99295 | 0.039 | 0.0080 |
| VASP | r2scan+rvv10 (spin) | 500 | O8 | 12.975 | 12 | −45.84282 |  | 0.6843 |
| VASP | r2scan+rvv10 (spin) | 600 | O8 | 16.454 | 12 | −46.56323 | 0.071 | 0.0359 |
| VASP | r2scan+rvv10 (spin) | 600 | O8 | 16.398 | 9 | −46.56354 | 0.006 | 0.0043 |
| VASP | r2scan+rvv10 | 500 | O8 | 16.398 | 9 | −40.87206 |  | 0.2183 |
| VASP | r2scan+rvv10 (spin) | 500 | O8 | 16.398 | 9 | −46.54354 |  | 0.1065 |
| VASP | r2scan+rvv10 (spin) | 500 | O8 | 16.398 | 9 | −46.54154 |  | 0.0977 |
| VASP | r2scan+rvv10 (spin) | 500 | O16 | 16.398 | 9 | −93.06997 |  | 0.0946 |
| VASP | r2scan+rvv10 (spin) | 500 | O16 | 16.398 | 10 | −93.08560 |  | 0.0902 |
| VASP | r2scan+rvv10 (spin) | 600 | O8 | 16.398 | 26 | −46.56325 | −0.108 | 0.0046 |
| VASP | r2scan+rvv10 (spin) | 500 | O8 | 12.975 | 24 | −45.84319 |  | 0.6848 |
| VASP | r2scan+rvv10 (spin) | 500 | O8 | 12.975 | 24 | −46.15198 |  | 0.6853 |
| VASP | r2scan+rvv10 (spin) | 500 | O16 | 12.975 | 22 | −92.15458 |  | 0.7489 |
| VASP | r2scan+rvv10 (spin) | 500 | Ti12O22 | 11.303 | 9 | −418.85094 |  | 0.6319 |
| VASP | r2scan+rvv10 (spin) | 600 | Ti12O22 | 11.242 | 9 | −419.09893 | 0.030 | 0.0300 |
| VASP | r2scan+rvv10 | 500 | Ti12O22 | 11.242 | 14 | −418.87488 |  | 0.2512 |
| VASP | r2scan+rvv10 (spin) | 500 | Ti12O22 | 11.242 | 14 | −418.98019 |  | 0.0710 |
| VASP | r2scan+rvv10 (spin) | 500 | Ti12O22 | 11.242 | 14 | −418.98106 |  | 0.0952 |
| VASP | r2scan+rvv10 (spin) | 500 | Ti12O22 | 11.242 | 14 | −418.98104 |  | 0.0883 |
| VASP | r2scan+rvv10 (spin) | 500 | Ti12O22 | 11.242 | 14 | −418.98105 |  | 0.0843 |
| VASP | r2scan+rvv10 (spin) | 500 | Ti12O22 | 11.242 | 14 | −418.98019 |  | 0.0707 |
| VASP | r2scan+rvv10 (spin) | 500 | Ti12O22 | 11.242 | 14 | −418.98019 |  | 0.0698 |
| VASP | r2scan+rvv10 (spin) | 500 | Ti12O22 | 11.242 | 14 | −418.98020 |  | 0.0717 |
| VASP | r2scan+rvv10 (spin) | 600 | Ti12O22 | 11.242 | 48 | −419.09692 | 0.033 | 0.0787 |
| VASP | r2scan+rvv10 (spin) | 500 | Ti4O8 | 10.222 | 16 | −146.40333 |  | 0.0331 |
| VASP | r2scan+rvv10 | 600 | Ti4O8 | 10.145 | 12 | −146.45188 | 0.024 | 0.0082 |
| VASP | r2scan+rvv10 | 600 | Ti4O8 | 10.145 | 39 | −146.45347 | 0.033 | 0.0082 |
| VASP | r2scan+rvv10 (spin) | 500 | Ti8O16 | 10.725 | 8 | −292.72989 |  | 0.1148 |
| VASP | r2scan+rvv10 | 600 | Ti8O16 | 10.644 | 8 | −292.81670 | 0.090 | 0.0225 |
| VASP | r2scan+rvv10 | 600 | Ti8O16 | 10.644 | 24 | −292.81963 | 0.083 | 0.0199 |
| VASP | r2scan+rvv10 (spin) | 500 | Ti2O4 | 10.403 | 15 | −73.14892 |  | 0.0108 |
| VASP | r2scan+rvv10 | 600 | Ti2O4 | 10.331 | 12 | −73.17050 | 0.100 | 0.0048 |
| VASP | r2scan+rvv10 | 600 | Ti2O4 | 10.331 | 42 | −73.17343 | 0.074 | 0.0068 |
| VASP | r2scan+rvv10 (spin) | 500 | Ti1Se2 | 23.178 | 12 | −47.06213 |  | 0.1038 |
| VASP | r2scan+rvv10 | 600 | Ti1Se2 | 22.081 | 24 | −47.12105 | −0.026 | 0.0028 |
| VASP | r2scan+rvv10 (spin) | 500 | Ti1Se2 | 22.081 | 50 | −47.12816 |  | 0.0395 |
| VASP | r2scan+rvv10 | 500 | Ti1Se2 | 22.081 | 50 | −47.12816 |  | 0.0392 |
| VASP | r2scan+rvv10 | 600 | Ti1Se2 | 22.081 | 202 | −47.13847 | 0.210 | 0.0526 |
